# A search for the first reaction for S1289: KRbTlV3Cl9

Its self-consistent runs, the preliminary ones and those for corrections included. Energies and band edges depend on the cutoff and k-points, and different programs and functionals share no zero
| Program | Functional | Cutoff (eV) | Cell | Å³/atom | k-points | Energy (eV) | Pressure (GPa) | Largest force (eV/Å) |
| --- | --- | --- | --- | --- | --- | --- | --- | --- |
| VASP | r2scan+rvv10 (spin) | 500 | K4V4Cl12 | 24.058 | 6 | −204.39058 |  | 0.0590 |
| VASP | r2scan+rvv10 (spin) | 600 | K4V4Cl12 | 23.016 | 5 | −204.56524 | 0.016 | 0.0013 |
| VASP | r2scan+rvv10 | 500 | K4V4Cl12 | 23.016 | 6 | −195.14836 |  | 1.2674 |
| VASP | r2scan+rvv10 (spin) | 500 | K4V4Cl12 | 23.016 | 6 | −204.47406 |  | 0.0079 |
| VASP | r2scan+rvv10 (spin) | 500 | K4V4Cl12 | 23.016 | 6 | −204.52095 |  | 0.1780 |
| VASP | r2scan+rvv10 (spin) | 500 | K4V4Cl12 | 23.016 | 6 | −204.47384 |  | 0.0045 |
| VASP | r2scan+rvv10 (spin) | 500 | K8V8Cl24 | 23.016 | 6 | −409.00773 |  | 0.1019 |
| VASP | r2scan+rvv10 (spin) | 500 | K4V4Cl12 | 23.016 | 8 | −204.47427 |  | 0.0088 |
| VASP | r2scan+rvv10 (spin) | 600 | K4V4Cl12 | 23.016 | 16 | −204.61325 | −0.016 | 0.1764 |
| VASP | r2scan+rvv10 (spin) | 500 | Rb2V2Cl6 | 27.621 | 6 | −117.65995 |  | 0.0023 |
| VASP | r2scan+rvv10 (spin) | 600 | Rb2V2Cl6 | 25.512 | 6 | −117.80917 | −0.013 | 0.0022 |
| VASP | r2scan+rvv10 | 500 | Rb2V2Cl6 | 25.512 | 6 | −113.56335 |  | 0.3745 |
| VASP | r2scan+rvv10 (spin) | 500 | Rb2V2Cl6 | 25.512 | 6 | −117.76266 |  | 0.0108 |
| VASP | r2scan+rvv10 (spin) | 500 | Rb2V2Cl6 | 25.512 | 6 | −118.05392 |  | 0.0095 |
| VASP | r2scan+rvv10 (spin) | 500 | Rb4V4Cl12 | 25.512 | 12 | −235.84569 |  | 0.5709 |
| VASP | r2scan+rvv10 (spin) | 500 | Rb2V2Cl6 | 25.512 | 12 | −117.76364 |  | 0.0109 |
| VASP | r2scan+rvv10 (spin) | 600 | Rb2V2Cl6 | 24.836 | 6 | −118.15012 | 0.018 | 0.0004 |
| VASP | r2scan+rvv10 (spin) | 500 | V2Tl2Cl6 | 25.691 | 6 | −186.52547 |  | 0.0070 |
| VASP | r2scan+rvv10 (spin) | 600 | V2Tl2Cl6 | 24.633 | 6 | −186.61075 | 0.014 | 0.0004 |
| VASP | r2scan+rvv10 | 500 | V2Tl2Cl6 | 24.633 | 6 | −182.46706 |  | 0.4292 |
| VASP | r2scan+rvv10 (spin) | 500 | V2Tl2Cl6 | 24.633 | 6 | −186.56206 |  | 0.0100 |
| VASP | r2scan+rvv10 (spin) | 500 | V2Tl2Cl6 | 24.633 | 6 | −186.85141 |  | 0.0097 |
| VASP | r2scan+rvv10 (spin) | 500 | V4Tl4Cl12 | 24.633 | 12 | −373.43407 |  | 0.5833 |
| VASP | r2scan+rvv10 (spin) | 500 | V2Tl2Cl6 | 24.633 | 12 | −186.55974 |  | 0.0125 |
| VASP | r2scan+rvv10 (spin) | 600 | V2Tl2Cl6 | 24.057 | 6 | −186.94861 | −0.001 | 0.0023 |
| VASP | r2scan+rvv10 (spin) | 600 | V2Tl2Cl6 | 24.057 | 15 | −186.94676 | 0.090 | 0.0002 |
| VASP | r2scan+rvv10 (spin) | 500 | Si10O16 | 19.037 | 7 | −242.55733 |  | 0.3786 |
| VASP | r2scan+rvv10 | 600 | Si10O16 | 17.507 | 6 | −242.94729 | 0.012 | 0.3336 |
| VASP | r2scan+rvv10 | 600 | Si10O16 | 16.964 | 7 | −242.96855 | −0.015 | 0.0175 |
| VASP | r2scan+rvv10 | 600 | Si10O16 | 16.964 | 26 | −242.96582 | −0.024 | 0.0164 |
| VASP | r2scan+rvv10 (spin) | 500 | Si12O26 | 24.976 | 4 | −353.94019 |  | 2.5350 |
| VASP | r2scan+rvv10 (spin) | 600 | Si12O26 | 21.032 | 4 | −354.52089 | −0.003 | 0.0316 |
| VASP | r2scan+rvv10 (spin) | 600 | Si12O26 | 21.032 | 4 | −354.52001 | 0.002 | 0.0072 |
| VASP | r2scan+rvv10 | 500 | Si12O26 | 21.032 | 4 | −350.94084 |  | 1.7844 |
| VASP | r2scan+rvv10 (spin) | 500 | Si12O26 | 21.032 | 4 | −354.55662 |  | 0.0172 |
| VASP | r2scan+rvv10 (spin) | 500 | Si12O26 | 21.032 | 4 | −354.55172 |  | 0.0228 |
| VASP | r2scan+rvv10 (spin) | 500 | Si12O26 | 21.032 | 4 | −354.55252 |  | 0.0172 |
| VASP | r2scan+rvv10 (spin) | 500 | Si12O26 | 21.032 | 4 | −354.55400 |  | 0.0172 |
| VASP | r2scan+rvv10 (spin) | 600 | Si12O26 | 21.032 | 13 | −354.52007 | −0.010 | 0.0069 |
| VASP | r2scan+rvv10 (spin) | 500 | Si12O26 | 24.976 | 7 | −353.94163 |  | 2.5230 |
| VASP | r2scan+rvv10 (spin) | 500 | Si12O26 | 24.976 | 7 | −353.94156 |  | 2.5224 |
| VASP | r2scan+rvv10 (spin) | 500 | Si12O26 | 24.976 | 7 | −353.94236 |  | 2.5099 |
| VASP | r2scan+rvv10 (spin) | 500 | Si12O26 | 24.976 | 7 | −353.94192 |  | 2.5092 |
| VASP | r2scan+rvv10 (spin) | 600 | Si12O26 | 21.136 | 4 | −354.51620 | −0.043 | 0.0204 |
| VASP | r2scan+rvv10 (spin) | 600 | Si12O26 | 21.025 | 4 | −354.51548 | 0.022 | 0.0085 |
| VASP | r2scan+rvv10 (spin) | 500 | Si3O6 | 12.652 | 13 | −88.07432 |  | 0.0494 |
| VASP | r2scan+rvv10 | 600 | Si3O6 | 12.206 | 7 | −88.09408 | −0.076 | 0.0245 |
| VASP | r2scan+rvv10 | 600 | Si3O6 | 12.206 | 27 | −88.09413 | −0.070 | 0.0245 |
| VASP | r2scan+rvv10 (spin) | 500 | Si3O6 | 12.651 | 13 | −88.07486 |  | 0.0478 |
| VASP | r2scan+rvv10 | 600 | Si3O6 | 12.202 | 7 | −88.09402 | −0.085 | 0.0251 |
| VASP | r2scan+rvv10 | 600 | Si3O6 | 12.202 | 27 | −88.09407 | −0.088 | 0.0248 |
| VASP | r2scan+rvv10 (spin) | 500 | Si6O12 | 12.727 | 9 | −176.09849 |  | 0.1143 |
| VASP | r2scan+rvv10 | 600 | Si6O12 | 12.127 | 9 | −176.16786 | 0.058 | 0.0093 |
| VASP | r2scan+rvv10 | 600 | Si6O12 | 12.127 | 35 | −176.16779 | 0.035 | 0.0099 |
| VASP | r2scan+rvv10 (spin) | 500 | V1Cl2 | 23.283 | 12 | −32.47643 |  | 0.0186 |
| VASP | r2scan+rvv10 (spin) | 600 | V1Cl2 | 21.548 | 12 | −32.51724 | 0.001 | 0.0000 |
| VASP | r2scan+rvv10 (spin) | 600 | V1Cl2 | 21.509 | 12 | −32.51723 | 0.005 | 0.0009 |
| VASP | r2scan+rvv10 | 500 | V1Cl2 | 21.509 | 17 | −30.47565 |  | 0.1478 |
| VASP | r2scan+rvv10 (spin) | 500 | V1Cl2 | 21.509 | 17 | −32.49703 |  | 0.0064 |
| VASP | r2scan+rvv10 (spin) | 500 | V2Cl4 | 21.509 | 25 | −65.06711 |  | 0.1052 |
| VASP | r2scan+rvv10 (spin) | 500 | V1Cl2 | 21.509 | 24 | −32.49769 |  | 0.0065 |
| VASP | r2scan+rvv10 (spin) | 500 | V2Cl4 | 21.509 | 10 | −64.99311 |  | 0.0052 |
| VASP | r2scan+rvv10 (spin) | 500 | V2Cl4 | 21.509 | 28 | −65.06648 |  | 0.1031 |
| VASP | r2scan+rvv10 (spin) | 500 | V4Cl8 | 21.509 | 13 | −130.13439 |  | 0.1043 |
| VASP | r2scan+rvv10 (spin) | 600 | V2Cl4 | 21.079 | 9 | −65.14291 | 0.013 | 0.0021 |
| VASP | r2scan+rvv10 (spin) | 500 | Si8Cl8O12 | 22.863 | 6 | −252.96964 |  | 0.0405 |
| VASP | r2scan+rvv10 | 600 | Si8Cl8O12 | 19.213 | 4 | −253.33330 | 0.009 | 0.0055 |
| VASP | r2scan+rvv10 | 600 | Si8Cl8O12 | 19.232 | 4 | −253.33463 | −0.005 | 0.0049 |
| VASP | r2scan+rvv10 | 600 | Si8Cl8O12 | 19.232 | 12 | −253.33525 | 0.003 | 0.0054 |
| VASP | r2scan+rvv10 (spin) | 500 | K4Si14O30 | 12.986 | 4 | −469.09913 |  | 0.0909 |
| VASP | r2scan+rvv10 | 600 | K4Si14O30 | 12.641 | 4 | −469.19700 | 0.073 | 0.0291 |
| VASP | r2scan+rvv10 | 600 | K4Si14O30 | 12.641 | 18 | −469.19839 | 0.063 | 0.0300 |
| VASP | r2scan+rvv10 (spin) | 500 | V1Cl2 | 23.899 | 10 | −32.46482 |  | 0.0207 |
| VASP | r2scan+rvv10 (spin) | 600 | V1Cl2 | 21.766 | 8 | −32.51524 | −0.018 | 0.0000 |
| VASP | r2scan+rvv10 (spin) | 600 | V1Cl2 | 21.691 | 8 | −32.51541 | 0.024 | 0.0019 |
| VASP | r2scan+rvv10 | 500 | V1Cl2 | 21.691 | 10 | −30.44333 |  | 0.1813 |
| VASP | r2scan+rvv10 (spin) | 500 | V1Cl2 | 21.691 | 10 | −32.49519 |  | 0.0103 |
| VASP | r2scan+rvv10 (spin) | 500 | V2Cl4 | 21.691 | 13 | −65.06285 |  | 0.1037 |
| VASP | r2scan+rvv10 (spin) | 500 | V2Cl4 | 21.691 | 8 | −64.99159 |  | 0.0065 |
| VASP | r2scan+rvv10 (spin) | 500 | V1Cl2 | 21.691 | 16 | −32.49540 |  | 0.0106 |
| VASP | r2scan+rvv10 (spin) | 500 | V2Cl4 | 21.691 | 21 | −65.06386 |  | 0.1074 |
| VASP | r2scan+rvv10 (spin) | 500 | V1Cl2 | 21.691 | 20 | −32.49519 |  | 0.0105 |
| VASP | r2scan+rvv10 (spin) | 500 | V4Cl8 | 21.691 | 21 | −130.12730 |  | 0.1062 |
| VASP | r2scan+rvv10 (spin) | 500 | V1Cl2 | 21.691 | 35 | −32.49541 |  | 0.0106 |
| VASP | r2scan+rvv10 (spin) | 600 | V2Cl4 | 21.175 | 11 | −65.14164 | 0.006 | 0.0028 |
| VASP | r2scan+rvv10 (spin) | 500 | Rb4Si14O30 | 13.477 | 4 | −500.00588 |  | 0.0765 |
| VASP | r2scan+rvv10 | 600 | Rb4Si14O30 | 13.123 | 4 | −500.10802 | −0.047 | 0.0095 |
| VASP | r2scan+rvv10 | 600 | Rb4Si14O30 | 13.123 | 16 | −500.10843 | −0.040 | 0.0096 |
